# More states and competing phases in DFT: Nb5Ag3Cl28

DFT here is VASP in r²SCAN+rVV10.

S15, as DFT relaxed it:
P1; a 6.335, b 9.670, c 15.772, α 83.7, β 82.1, γ 77.9
Nb 0.390 0.696 0.295
Nb 0.955 0.605 0.744
Nb 0.683 0.133 0.507
Nb 0.087 0.313 0.090
Nb 0.253 0.003 0.934
Ag 0.109 0.250 0.632
Ag 0.513 0.569 0.562
Ag 0.843 0.974 0.258
Cl 0.942 0.264 0.446
Cl 0.409 0.361 0.506
Cl 0.736 0.180 0.648
Cl 0.574 0.116 0.372
Cl 0.911 0.918 0.509
Cl 0.227 0.385 0.741
Cl 0.055 0.640 0.872
Cl 0.605 0.474 0.294
Cl 0.259 0.688 0.166
Cl 0.094 0.625 0.374
Cl 0.534 0.739 0.421
Cl 0.689 0.481 0.802
Cl 0.900 0.550 0.598
Cl 0.213 0.948 0.301
Cl 0.688 0.789 0.207
Cl 0.717 0.818 0.729
Cl 0.242 0.717 0.667
Cl 0.185 0.315 0.223
Cl 0.954 0.924 0.008
Cl 0.013 0.252 0.946
Cl 0.140 0.003 0.803
Cl 0.794 0.196 0.145
Cl 0.851 0.522 0.075
Cl 0.383 0.030 0.574
Cl 0.318 0.064 0.081
Cl 0.477 0.789 0.950
Cl 0.380 0.396 0.018
Cl 0.531 0.121 0.881
Nb has 6 Cl at 2.26–2.57 Å; Ag has 4 or 5 Cl at 2.47–2.94 Å.

The relaxation of S15 on the coarser k-mesh, printed by the script:
step   energy/eV  volume/Å³  force/(eV/Å)  pressure/GPa  cycles
   1  -396.95228    919.793        0.3324         1.097      11
   2  -396.95983    938.311        0.3257         0.768      15
   3  -397.02208    932.476        0.0356         0.117      16

VASP's OSZICAR for S15, on the final 4×3×2 k-mesh:
       N       E                     dE             d eps       ncg     rms          rms(c)
DAV:   1    -0.397276924891E+03   -0.39728E+03   -0.10817E+01  7520   0.173E+01    0.367E+01
DAV:   2    -0.397120039697E+03    0.15689E+00   -0.91711E-01  8504   0.668E+00    0.199E+01
DAV:   3    -0.397164467923E+03   -0.44428E-01   -0.38042E-01  8712   0.408E+00    0.752E+00
DAV:   4    -0.397078126959E+03    0.86341E-01   -0.11381E-01  8208   0.230E+00    0.363E+00
DAV:   5    -0.397081068499E+03   -0.29415E-02   -0.28752E-02  8024   0.857E-01    0.210E+00
DAV:   6    -0.397081702269E+03   -0.63377E-03   -0.48586E-03  8984   0.387E-01    0.132E+00
DAV:   7    -0.397082008766E+03   -0.30650E-03   -0.14168E-03  8160   0.257E-01    0.121E+00
DAV:   8    -0.397081813323E+03    0.19544E-03   -0.47855E-04  8352   0.118E-01    0.282E-01
DAV:   9    -0.397081799397E+03    0.13927E-04   -0.11190E-04  6824   0.314E-02    0.195E-01
DAV:  10    -0.397081784521E+03    0.14876E-04   -0.45641E-05  6064   0.255E-02    0.639E-02
DAV:  11    -0.397081786228E+03   -0.17076E-05   -0.27847E-05  4272   0.190E-02
   1 F= -.39708179E+03 E0= -.39708179E+03  d E =-.411873E-30

S18, as DFT relaxed it:
P1; a 6.318, b 10.847, c 13.926, α 89.0, β 79.2, γ 83.3
Nb 0.501 0.435 0.772
Nb 0.484 0.255 0.350
Nb 0.485 0.570 0.201
Nb 0.005 0.961 0.017
Nb 0.969 0.824 0.563
Ag 0.396 0.073 0.598
Ag 0.572 0.041 0.822
Ag 0.975 0.296 0.913
Cl 0.597 0.886 0.666
Cl 0.371 0.070 0.326
Cl 0.315 0.786 0.476
Cl 0.015 0.044 0.589
Cl 0.659 0.053 0.077
Cl 0.888 0.777 0.981
Cl 0.831 0.209 0.263
Cl 0.153 0.340 0.439
Cl 0.567 0.338 0.924
Cl 0.953 0.045 0.853
Cl 0.818 0.900 0.429
Cl 0.871 0.630 0.544
Cl 0.363 0.607 0.060
Cl 0.601 0.752 0.230
Cl 0.150 0.157 0.033
Cl 0.351 0.226 0.754
Cl 0.363 0.885 0.931
Cl 0.086 0.904 0.166
Cl 0.071 0.778 0.712
Cl 0.620 0.614 0.805
Cl 0.819 0.475 0.121
Cl 0.140 0.611 0.293
Cl 0.622 0.223 0.493
Cl 0.374 0.342 0.199
Cl 0.143 0.497 0.862
Cl 0.833 0.338 0.695
Cl 0.388 0.491 0.629
Cl 0.593 0.479 0.356
Nb has 6 Cl at 2.25–2.65 Å; Ag has 4 or 5 Cl at 2.49–2.97 Å.

The relaxation of S18 on the coarser k-mesh, printed by the script:
step   energy/eV  volume/Å³  force/(eV/Å)  pressure/GPa  cycles
   1  -396.86415    918.058        0.3262         1.111      11
   2  -396.87337    936.541        0.3181         0.803      15
   3  -396.93212    931.128        0.0239         0.135      15

VASP's OSZICAR for S18, on the final 4×2×2 k-mesh:
       N       E                     dE             d eps       ncg     rms          rms(c)
DAV:   1    -0.397178811944E+03   -0.39718E+03   -0.10883E+01  6496   0.157E+01    0.366E+01
DAV:   2    -0.397037637274E+03    0.14117E+00   -0.86009E-01  7312   0.566E+00    0.199E+01
DAV:   3    -0.397069850700E+03   -0.32213E-01   -0.36424E-01  7536   0.350E+00    0.799E+00
DAV:   4    -0.397000188919E+03    0.69662E-01   -0.10594E-01  7024   0.198E+00    0.352E+00
DAV:   5    -0.397002237882E+03   -0.20490E-02   -0.22521E-02  6904   0.742E-01    0.179E+00
DAV:   6    -0.397002935466E+03   -0.69758E-03   -0.48777E-03  7520   0.325E-01    0.990E-01
DAV:   7    -0.397003045147E+03   -0.10968E-03   -0.99614E-04  6872   0.180E-01    0.907E-01
DAV:   8    -0.397002882240E+03    0.16291E-03   -0.35901E-04  7200   0.784E-02    0.150E-01
DAV:   9    -0.397002863081E+03    0.19159E-04   -0.15332E-04  6120   0.360E-02    0.688E-02
DAV:  10    -0.397002859336E+03    0.37455E-05   -0.31594E-05  4496   0.235E-02
   1 F= -.39700286E+03 E0= -.39700286E+03  d E =-.648641E-54

S20, as DFT relaxed it:
P1; a 6.362, b 9.571, c 15.933, α 82.9, β 81.2, γ 78.5
Nb 0.908 0.512 0.694
Nb 0.180 0.985 0.927
Nb 0.476 0.369 0.124
Nb 0.617 0.086 0.473
Nb 0.322 0.677 0.281
Ag 0.317 0.757 0.723
Ag 0.046 0.088 0.630
Ag 0.772 0.690 0.926
Cl 0.138 0.289 0.704
Cl 0.372 0.736 0.913
Cl 0.961 0.204 0.925
Cl 0.469 0.061 0.842
Cl 0.724 0.755 0.703
Cl 0.031 0.947 0.796
Cl 0.249 0.618 0.135
Cl 0.441 0.673 0.408
Cl 0.707 0.157 0.138
Cl 0.351 0.935 0.551
Cl 0.863 0.872 0.487
Cl 0.526 0.039 0.347
Cl 0.373 0.368 0.994
Cl 0.619 0.758 0.203
Cl 0.766 0.489 0.064
Cl 0.556 0.425 0.265
Cl 0.625 0.427 0.780
Cl 0.212 0.607 0.618
Cl 0.794 0.489 0.568
Cl 0.888 0.874 0.004
Cl 0.308 0.991 0.053
Cl 0.183 0.282 0.198
Cl 0.100 0.892 0.267
Cl 0.043 0.556 0.336
Cl 0.055 0.547 0.826
Cl 0.335 0.284 0.484
Cl 0.877 0.216 0.415
Cl 0.654 0.129 0.620
Nb has 6 Cl at 2.25–2.59 Å; Ag has 4 or 5 Cl at 2.47–3.05 Å.

The relaxation of S20 on the coarser k-mesh, printed by the script:
step   energy/eV  volume/Å³  force/(eV/Å)  pressure/GPa  cycles
   1  -396.90316    921.638         0.315         1.097      12
   2  -396.91275    940.192        0.3127         0.784      15
   3  -396.97676    935.204        0.0513         0.141      15
   4  -396.97844    935.241        0.0492          0.04      15
   5  -396.98221    935.345         0.031         0.048      15

VASP's OSZICAR for S20, on the final 4×3×2 k-mesh:
       N       E                     dE             d eps       ncg     rms          rms(c)
DAV:   1    -0.397255681777E+03   -0.39726E+03   -0.11122E+01  7512   0.167E+01    0.370E+01
DAV:   2    -0.397079190050E+03    0.17649E+00   -0.95051E-01  8504   0.629E+00    0.202E+01
DAV:   3    -0.397133108189E+03   -0.53918E-01   -0.40485E-01  8704   0.406E+00    0.789E+00
DAV:   4    -0.397031323390E+03    0.10178E+00   -0.12452E-01  8224   0.230E+00    0.364E+00
DAV:   5    -0.397034925775E+03   -0.36024E-02   -0.30963E-02  7744   0.825E-01    0.212E+00
DAV:   6    -0.397035571112E+03   -0.64534E-03   -0.52678E-03  9008   0.340E-01    0.134E+00
DAV:   7    -0.397035889340E+03   -0.31823E-03   -0.13368E-03  8264   0.209E-01    0.137E+00
DAV:   8    -0.397035674173E+03    0.21517E-03   -0.58337E-04  8552   0.114E-01    0.265E-01
DAV:   9    -0.397035658371E+03    0.15802E-04   -0.11898E-04  6688   0.320E-02    0.187E-01
DAV:  10    -0.397035638896E+03    0.19475E-04   -0.35282E-05  5288   0.209E-02    0.921E-02
DAV:  11    -0.397035636185E+03    0.27105E-05   -0.61606E-05  6488   0.246E-02
   1 F= -.39703564E+03 E0= -.39703564E+03  d E =-.197871E-13

S21, as DFT relaxed it:
P1; a 6.287, b 11.560, c 13.210, α 86.4, β 87.4, γ 90.0
Nb 0.952 0.126 0.591
Nb 0.835 0.877 0.406
Nb 0.694 0.547 0.776
Nb 0.151 0.441 0.233
Nb 0.384 0.012 0.014
Ag 0.179 0.652 0.974
Ag 0.687 0.392 0.054
Ag 0.899 0.888 0.836
Cl 0.546 0.859 0.104
Cl 0.198 0.139 0.906
Cl 0.120 0.031 0.438
Cl 0.511 0.926 0.856
Cl 0.678 0.132 0.014
Cl 0.408 0.425 0.783
Cl 0.937 0.578 0.123
Cl 0.011 0.674 0.793
Cl 0.336 0.302 0.322
Cl 0.077 0.874 0.007
Cl 0.220 0.080 0.157
Cl 0.672 0.974 0.564
Cl 0.863 0.478 0.635
Cl 0.979 0.516 0.371
Cl 0.243 0.242 0.594
Cl 0.013 0.763 0.525
Cl 0.286 0.375 0.069
Cl 0.573 0.627 0.937
Cl 0.778 0.246 0.478
Cl 0.035 0.817 0.274
Cl 0.125 0.974 0.685
Cl 0.677 0.027 0.315
Cl 0.547 0.759 0.410
Cl 0.756 0.176 0.729
Cl 0.888 0.408 0.882
Cl 0.417 0.579 0.221
Cl 0.534 0.699 0.689
Cl 0.864 0.307 0.216
Nb has 6 Cl at 2.25–2.60 Å; Ag has 4 Cl at 2.48–2.88 Å.

The relaxation of S21 on the coarser k-mesh, printed by the script:
step   energy/eV  volume/Å³  force/(eV/Å)  pressure/GPa  cycles
   1  -396.85064    942.854        0.3168         1.071      11
   2  -396.86164    961.837         0.306         0.787      14
   3  -396.91954    957.258        0.0263         0.128      15

VASP's OSZICAR for S21, on the final 4×2×2 k-mesh:
       N       E                     dE             d eps       ncg     rms          rms(c)
DAV:   1    -0.397107584988E+03   -0.39711E+03   -0.10565E+01  6440   0.159E+01    0.369E+01
DAV:   2    -0.396997297505E+03    0.11029E+00   -0.77226E-01  7288   0.567E+00    0.198E+01
DAV:   3    -0.397012295694E+03   -0.14998E-01   -0.33249E-01  7528   0.351E+00    0.814E+00
DAV:   4    -0.396966851722E+03    0.45444E-01   -0.83014E-02  7200   0.194E+00    0.334E+00
DAV:   5    -0.396967960319E+03   -0.11086E-02   -0.18717E-02  7040   0.716E-01    0.154E+00
DAV:   6    -0.396968521891E+03   -0.56157E-03   -0.39615E-03  7432   0.383E-01    0.107E+00
DAV:   7    -0.396968629456E+03   -0.10757E-03   -0.91625E-04  7128   0.197E-01    0.783E-01
DAV:   8    -0.396968519737E+03    0.10972E-03   -0.36983E-04  7128   0.769E-02    0.900E-02
DAV:   9    -0.396968508379E+03    0.11358E-04   -0.10096E-04  5656   0.274E-02    0.580E-02
DAV:  10    -0.396968502731E+03    0.56474E-05   -0.14438E-05  3616   0.260E-02
   1 F= -.39696850E+03 E0= -.39696850E+03  d E =-.664373E-37

S23, as DFT relaxed it:
P1; a 6.278, b 11.560, c 13.225, α 93.3, β 91.9, γ 94.3
Nb 0.420 0.870 0.588
Nb 0.569 0.121 0.403
Nb 0.649 0.454 0.778
Nb 0.170 0.557 0.230
Nb 0.001 0.989 0.012
Ag 0.142 0.328 0.965
Ag 0.652 0.611 0.055
Ag 0.499 0.115 0.828
Cl 0.862 0.144 0.101
Cl 0.165 0.862 0.902
Cl 0.267 0.964 0.434
Cl 0.883 0.079 0.855
Cl 0.686 0.872 0.012
Cl 0.942 0.583 0.788
Cl 0.874 0.426 0.218
Cl 0.327 0.316 0.789
Cl 0.483 0.689 0.216
Cl 0.326 0.126 0.002
Cl 0.153 0.921 0.154
Cl 0.718 0.025 0.561
Cl 0.491 0.520 0.636
Cl 0.320 0.479 0.368
Cl 0.584 0.751 0.476
Cl 0.393 0.232 0.519
Cl 0.055 0.629 0.068
Cl 0.756 0.374 0.939
Cl 0.116 0.752 0.590
Cl 0.387 0.182 0.269
Cl 0.260 0.021 0.681
Cl 0.712 0.971 0.312
Cl 0.872 0.240 0.412
Cl 0.607 0.822 0.726
Cl 0.455 0.586 0.883
Cl 0.360 0.420 0.120
Cl 0.812 0.309 0.691
Cl 0.011 0.699 0.320
Nb has 6 Cl at 2.25–2.60 Å; Ag has 4 Cl at 2.49–2.95 Å.

The relaxation of S23 on the coarser k-mesh, printed by the script:
step   energy/eV  volume/Å³  force/(eV/Å)  pressure/GPa  cycles
   1  -396.85397    942.395        0.3143         1.073      10
   2  -396.86266    961.368        0.3071         0.783      15
   3   -396.9231    954.872        0.0256          0.15      15

VASP's OSZICAR for S23, on the final 4×2×2 k-mesh:
       N       E                     dE             d eps       ncg     rms          rms(c)
DAV:   1    -0.397133284674E+03   -0.39713E+03   -0.10737E+01  6432   0.145E+01    0.369E+01
DAV:   2    -0.397007787246E+03    0.12550E+00   -0.76772E-01  7272   0.499E+00    0.199E+01
DAV:   3    -0.397039568351E+03   -0.31781E-01   -0.29668E-01  7032   0.305E+00    0.756E+00
DAV:   4    -0.396972334776E+03    0.67234E-01   -0.92624E-02  6968   0.178E+00    0.353E+00
DAV:   5    -0.396974714339E+03   -0.23796E-02   -0.19863E-02  6496   0.631E-01    0.161E+00
DAV:   6    -0.396975405226E+03   -0.69089E-03   -0.45102E-03  7344   0.288E-01    0.101E+00
DAV:   7    -0.396975488854E+03   -0.83628E-04   -0.73324E-04  6928   0.139E-01    0.101E+00
DAV:   8    -0.396975362758E+03    0.12610E-03   -0.40555E-04  7112   0.679E-02    0.113E-01
DAV:   9    -0.396975351188E+03    0.11571E-04   -0.10698E-04  5824   0.295E-02    0.558E-02
DAV:  10    -0.396975346495E+03    0.46927E-05   -0.17762E-05  3840   0.219E-02
   1 F= -.39697535E+03 E0= -.39697535E+03  d E =-.390192E-28

S24, as DFT relaxed it:
P1; a 6.331, b 9.696, c 15.743, α 83.7, β 82.8, γ 78.1
Nb 0.096 0.364 0.189
Nb 0.948 0.659 0.841
Nb 0.670 0.223 0.621
Nb 0.390 0.763 0.377
Nb 0.238 0.064 0.027
Ag 0.228 0.150 0.473
Ag 0.838 0.823 0.544
Ag 0.500 0.633 0.675
Cl 0.653 0.892 0.326
Cl 0.750 0.270 0.750
Cl 0.003 0.314 0.046
Cl 0.665 0.545 0.888
Cl 0.300 0.734 0.246
Cl 0.406 0.097 0.677
Cl 0.032 0.688 0.973
Cl 0.329 0.117 0.173
Cl 0.234 0.784 0.773
Cl 0.820 0.250 0.250
Cl 0.118 0.982 0.384
Cl 0.415 0.434 0.601
Cl 0.391 0.446 0.113
Cl 0.197 0.447 0.826
Cl 0.443 0.816 0.527
Cl 0.946 0.011 0.621
Cl 0.944 0.985 0.107
Cl 0.105 0.070 0.900
Cl 0.511 0.183 0.970
Cl 0.461 0.849 0.037
Cl 0.101 0.652 0.449
Cl 0.618 0.171 0.475
Cl 0.230 0.359 0.319
Cl 0.896 0.629 0.684
Cl 0.626 0.552 0.395
Cl 0.948 0.343 0.546
Cl 0.717 0.877 0.824
Cl 0.875 0.580 0.181
Nb has 6 Cl at 2.26–2.60 Å; Ag has 4 Cl at 2.48–3.00 Å.

The relaxation of S24 on the coarser k-mesh, printed by the script:
step   energy/eV  volume/Å³  force/(eV/Å)  pressure/GPa  cycles
   1  -396.87689     920.05        0.3181         1.113      11
   2  -396.88764    938.573        0.3118         0.807      15
   3  -396.94393    934.665        0.0296         0.126      14

VASP's OSZICAR for S24, on the final 4×3×2 k-mesh:
       N       E                     dE             d eps       ncg     rms          rms(c)
DAV:   1    -0.397166054648E+03   -0.39717E+03   -0.10718E+01  7552   0.148E+01    0.366E+01
DAV:   2    -0.397038120133E+03    0.12793E+00   -0.78740E-01  8512   0.512E+00    0.198E+01
DAV:   3    -0.397069063577E+03   -0.30943E-01   -0.31646E-01  8464   0.315E+00    0.789E+00
DAV:   4    -0.397003934692E+03    0.65129E-01   -0.93915E-02  8216   0.182E+00    0.344E+00
DAV:   5    -0.397005872506E+03   -0.19378E-02   -0.18966E-02  7672   0.640E-01    0.155E+00
DAV:   6    -0.397006517528E+03   -0.64502E-03   -0.42687E-03  8664   0.297E-01    0.116E+00
DAV:   7    -0.397006670239E+03   -0.15271E-03   -0.81331E-04  8384   0.140E-01    0.112E+00
DAV:   8    -0.397006535977E+03    0.13426E-03   -0.42217E-04  7856   0.686E-02    0.720E-02
DAV:   9    -0.397006529596E+03    0.63815E-05   -0.95640E-05  6440   0.290E-02
   1 F= -.39700653E+03 E0= -.39700653E+03  d E =-.289748E-13

S26, as DFT relaxed it:
P1; a 6.327, b 11.137, c 13.591, α 89.5, β 90.0, γ 74.4
Nb 0.857 0.583 0.225
Nb 0.279 0.738 0.631
Nb 0.459 0.422 0.784
Nb 0.159 0.994 0.985
Nb 0.576 0.150 0.447
Ag 0.940 0.417 0.005
Ag 0.060 0.179 0.222
Ag 0.662 0.978 0.215
Cl 0.659 0.214 0.278
Cl 0.030 0.920 0.661
Cl 0.469 0.081 0.593
Cl 0.829 0.954 0.410
Cl 0.881 0.928 0.915
Cl 0.407 0.092 0.073
Cl 0.420 0.774 0.485
Cl 0.030 0.643 0.564
Cl 0.113 0.662 0.303
Cl 0.574 0.768 0.239
Cl 0.308 0.061 0.362
Cl 0.320 0.341 0.450
Cl 0.349 0.381 0.940
Cl 0.715 0.240 0.760
Cl 0.417 0.807 0.979
Cl 0.062 0.938 0.151
Cl 0.883 0.195 0.018
Cl 0.265 0.074 0.842
Cl 0.855 0.220 0.512
Cl 0.143 0.389 0.195
Cl 0.717 0.519 0.854
Cl 0.181 0.365 0.706
Cl 0.556 0.785 0.721
Cl 0.194 0.641 0.795
Cl 0.605 0.497 0.135
Cl 0.761 0.499 0.368
Cl 0.966 0.650 0.069
Cl 0.549 0.511 0.626
Nb has 6 Cl at 2.25–2.64 Å; Ag has 6 Cl at 2.56–2.99 Å.

The relaxation of S26 on the coarser k-mesh, printed by the script:
step   energy/eV  volume/Å³  force/(eV/Å)  pressure/GPa  cycles
   1  -397.02168    911.655        0.3394         1.096      11
   2  -397.02525    930.009         0.336         0.772      15
   3  -397.10126    924.376         0.124         0.348      15
   4  -397.11101    922.213        0.0348         0.057      14

VASP's OSZICAR for S26, on the final 4×2×2 k-mesh:
       N       E                     dE             d eps       ncg     rms          rms(c)
DAV:   1    -0.397351919861E+03   -0.39735E+03   -0.10812E+01  6440   0.162E+01    0.370E+01
DAV:   2    -0.397203024385E+03    0.14890E+00   -0.90095E-01  7360   0.637E+00    0.201E+01
DAV:   3    -0.397259360108E+03   -0.56336E-01   -0.35825E-01  7464   0.347E+00    0.757E+00
DAV:   4    -0.397156410372E+03    0.10295E+00   -0.12576E-01  7016   0.212E+00    0.372E+00
DAV:   5    -0.397160429192E+03   -0.40188E-02   -0.27265E-02  6800   0.752E-01    0.244E+00
DAV:   6    -0.397160962401E+03   -0.53321E-03   -0.55276E-03  7480   0.294E-01    0.108E+00
DAV:   7    -0.397161150133E+03   -0.18773E-03   -0.15234E-03  7072   0.195E-01    0.866E-01
DAV:   8    -0.397160922923E+03    0.22721E-03   -0.48706E-04  7112   0.105E-01    0.479E-01
DAV:   9    -0.397160864053E+03    0.58870E-04   -0.19024E-04  6592   0.567E-02    0.144E-01
DAV:  10    -0.397160852252E+03    0.11801E-04   -0.10814E-04  6528   0.377E-02    0.597E-02
DAV:  11    -0.397160852262E+03   -0.10117E-07   -0.12386E-05  3184   0.252E-02
   1 F= -.39716085E+03 E0= -.39716085E+03  d E =-.404566E-13

S28, as DFT relaxed it:
P1; a 6.323, b 9.239, c 15.810, α 95.0, β 90.4, γ 90.4
Nb 0.400 0.614 0.183
Nb 0.908 0.344 0.843
Nb 0.402 0.776 0.620
Nb 0.895 0.181 0.384
Nb 0.399 0.934 0.031
Ag 0.400 0.514 0.437
Ag 0.908 0.090 0.663
Ag 0.896 0.458 0.577
Cl 0.040 0.957 0.392
Cl 0.291 0.015 0.614
Cl 0.552 0.671 0.046
Cl 0.751 0.309 0.970
Cl 0.056 0.227 0.260
Cl 0.722 0.845 0.688
Cl 0.052 0.103 0.830
Cl 0.249 0.871 0.173
Cl 0.614 0.240 0.761
Cl 0.684 0.732 0.252
Cl 0.199 0.283 0.470
Cl 0.234 0.746 0.745
Cl 0.097 0.532 0.110
Cl 0.222 0.434 0.901
Cl 0.730 0.173 0.524
Cl 0.565 0.787 0.484
Cl 0.699 0.007 0.108
Cl 0.565 0.935 0.905
Cl 0.108 0.808 0.973
Cl 0.242 0.152 0.045
Cl 0.781 0.438 0.396
Cl 0.510 0.523 0.615
Cl 0.211 0.615 0.309
Cl 0.088 0.365 0.702
Cl 0.580 0.105 0.325
Cl 0.089 0.692 0.539
Cl 0.765 0.571 0.832
Cl 0.555 0.394 0.178
Nb has 6 Cl at 2.25–2.65 Å; Ag has 6 Cl at 2.53–2.97 Å.

The relaxation of S28 on the coarser k-mesh, printed by the script:
step   energy/eV  volume/Å³  force/(eV/Å)  pressure/GPa  cycles
   1  -397.02887    908.195        0.3447         1.102      11
   2  -397.03538    926.479        0.3346         0.777      15
   3  -397.10945    920.136        0.0365         0.111      15

VASP's OSZICAR for S28, on the final 4×3×2 k-mesh:
       N       E                     dE             d eps       ncg     rms          rms(c)
DAV:   1    -0.397352161175E+03   -0.39735E+03   -0.10764E+01  7528   0.169E+01    0.368E+01
DAV:   2    -0.397208738745E+03    0.14342E+00   -0.92151E-01  8624   0.654E+00    0.201E+01
DAV:   3    -0.397249506270E+03   -0.40768E-01   -0.37249E-01  8792   0.374E+00    0.824E+00
DAV:   4    -0.397168494017E+03    0.81012E-01   -0.11734E-01  8288   0.212E+00    0.355E+00
DAV:   5    -0.397171039667E+03   -0.25456E-02   -0.25153E-02  7968   0.822E-01    0.178E+00
DAV:   6    -0.397171636763E+03   -0.59710E-03   -0.45594E-03  8824   0.391E-01    0.128E+00
DAV:   7    -0.397171858259E+03   -0.22150E-03   -0.12290E-03  8384   0.223E-01    0.940E-01
DAV:   8    -0.397171666086E+03    0.19217E-03   -0.56389E-04  8592   0.113E-01    0.231E-01
DAV:   9    -0.397171642389E+03    0.23696E-04   -0.14120E-04  6864   0.359E-02    0.102E-01
DAV:  10    -0.397171630140E+03    0.12249E-04   -0.42162E-05  5744   0.236E-02    0.477E-02
DAV:  11    -0.397171629984E+03    0.15605E-06   -0.30303E-05  4544   0.221E-02
   1 F= -.39717163E+03 E0= -.39717163E+03  d E =-.189949E-28

S29, as DFT relaxed it:
P1; a 6.387, b 11.743, c 13.974, α 65.3, β 85.4, γ 77.5
Nb 0.511 0.240 0.546
Nb 0.523 0.648 0.726
Nb 0.519 0.799 0.413
Nb 0.021 0.990 0.022
Nb 0.018 0.447 0.150
Ag 0.051 0.031 0.715
Ag 0.605 0.346 0.021
Ag 0.483 0.154 0.842
Cl 0.888 0.264 0.258
Cl 0.631 0.707 0.845
Cl 0.182 0.606 0.024
Cl 0.964 0.399 0.997
Cl 0.354 0.883 0.001
Cl 0.648 0.115 0.019
Cl 0.175 0.772 0.712
Cl 0.856 0.531 0.714
Cl 0.442 0.042 0.707
Cl 0.190 0.347 0.584
Cl 0.363 0.297 0.174
Cl 0.099 0.491 0.287
Cl 0.645 0.977 0.311
Cl 0.412 0.739 0.294
Cl 0.873 0.935 0.892
Cl 0.073 0.184 0.872
Cl 0.123 0.062 0.136
Cl 0.910 0.817 0.151
Cl 0.681 0.576 0.121
Cl 0.849 0.102 0.543
Cl 0.182 0.910 0.430
Cl 0.854 0.666 0.441
Cl 0.400 0.463 0.833
Cl 0.623 0.834 0.576
Cl 0.688 0.277 0.677
Cl 0.361 0.167 0.446
Cl 0.606 0.413 0.415
Cl 0.408 0.612 0.569
Nb has 6 Cl at 2.25–2.64 Å; Ag has 4 or 5 Cl at 2.46–3.05 Å.

The relaxation of S29 on the coarser k-mesh, printed by the script:
step   energy/eV  volume/Å³  force/(eV/Å)  pressure/GPa  cycles
   1  -396.85508    915.392         0.334         1.102      11
   2  -396.86412     933.82        0.3228         0.789      15
   3   -396.9229    929.045        0.0686         0.219      13
   4  -396.92414    929.484        0.0362         0.052      16

VASP's OSZICAR for S29, on the final 4×3×2 k-mesh:
       N       E                     dE             d eps       ncg     rms          rms(c)
DAV:   1    -0.397175074772E+03   -0.39718E+03   -0.10925E+01  7512   0.154E+01    0.371E+01
DAV:   2    -0.397017837348E+03    0.15724E+00   -0.89283E-01  8496   0.565E+00    0.202E+01
DAV:   3    -0.397066539312E+03   -0.48702E-01   -0.36852E-01  8416   0.342E+00    0.748E+00
DAV:   4    -0.396973639908E+03    0.92899E-01   -0.12910E-01  8320   0.203E+00    0.368E+00
DAV:   5    -0.396976786040E+03   -0.31461E-02   -0.26935E-02  7792   0.730E-01    0.194E+00
DAV:   6    -0.396977462259E+03   -0.67622E-03   -0.57113E-03  8600   0.291E-01    0.119E+00
DAV:   7    -0.396977712750E+03   -0.25049E-03   -0.99767E-04  8352   0.186E-01    0.100E+00
DAV:   8    -0.396977451790E+03    0.26096E-03   -0.54078E-04  8048   0.985E-02    0.375E-01
DAV:   9    -0.396977429214E+03    0.22576E-04   -0.17432E-04  7680   0.508E-02    0.101E-01
DAV:  10    -0.396977416585E+03    0.12629E-04   -0.44565E-05  5832   0.215E-02    0.481E-02
DAV:  11    -0.396977414309E+03    0.22762E-05   -0.17357E-05  3728   0.234E-02
   1 F= -.39697741E+03 E0= -.39697741E+03  d E =-.209738E-53

S30, as DFT relaxed it:
P1; a 6.249, b 11.150, c 13.530, α 90.4, β 91.2, γ 105.6
Nb 0.934 0.478 0.315
Nb 0.221 0.038 0.091
Nb 0.531 0.638 0.893
Nb 0.660 0.904 0.544
Nb 0.373 0.323 0.734
Ag 0.284 0.199 0.406
Ag 0.119 0.869 0.317
Ag 0.837 0.318 0.011
Cl 0.219 0.666 0.289
Cl 0.442 0.247 0.089
Cl 0.971 0.841 0.112
Cl 0.491 0.979 0.185
Cl 0.703 0.275 0.331
Cl 0.066 0.099 0.243
Cl 0.800 0.553 0.969
Cl 0.119 0.410 0.658
Cl 0.781 0.820 0.864
Cl 0.366 0.990 0.459
Cl 0.902 0.105 0.514
Cl 0.547 0.977 0.689
Cl 0.393 0.675 0.040
Cl 0.526 0.284 0.590
Cl 0.128 0.139 0.762
Cl 0.636 0.544 0.735
Cl 0.679 0.546 0.223
Cl 0.831 0.549 0.462
Cl 0.230 0.417 0.405
Cl 0.930 0.101 0.002
Cl 0.350 0.985 0.944
Cl 0.250 0.682 0.801
Cl 0.661 0.271 0.826
Cl 0.276 0.410 0.897
Cl 0.076 0.405 0.166
Cl 0.390 0.716 0.551
Cl 0.934 0.833 0.617
Cl 0.727 0.843 0.379
Nb has 6 Cl at 2.25–2.61 Å; Ag has 5 or 6 Cl at 2.52–2.96 Å.

The relaxation of S30 on the coarser k-mesh, printed by the script:
step   energy/eV  volume/Å³  force/(eV/Å)  pressure/GPa  cycles
   1  -396.94395    907.476        0.3381         1.106      11
   2   -396.9432    925.741        0.3263          0.78      15
   3  -397.00417    907.599        0.2222         0.789      14
   4  -397.04921    907.585        0.1391          0.52      15
   5  -397.08254    906.781        0.1091         0.331      15
   6  -397.10601    909.315        0.0903         0.089      13
   7  -397.12328    908.912        0.1209        -0.032      15
   8   -397.1314    910.755        0.0732         -0.13      14
   9  -397.13488    909.217        0.0631        -0.028      16
  10   -397.1352    907.915        0.0681         0.094      15
  11  -397.13618    907.076         0.073         0.089      17
  12  -397.13717    907.957          0.03         0.053      18

VASP's OSZICAR for S30, on the final 4×2×2 k-mesh:
       N       E                     dE             d eps       ncg     rms          rms(c)
DAV:   1    -0.397398229283E+03   -0.39740E+03   -0.10600E+01  6416   0.188E+01    0.363E+01
DAV:   2    -0.397245214676E+03    0.15301E+00   -0.99569E-01  7384   0.794E+00    0.197E+01
DAV:   3    -0.397291445250E+03   -0.46231E-01   -0.41796E-01  7472   0.413E+00    0.762E+00
DAV:   4    -0.397202300421E+03    0.89145E-01   -0.12448E-01  7056   0.223E+00    0.363E+00
DAV:   5    -0.397205364389E+03   -0.30640E-02   -0.29429E-02  7160   0.922E-01    0.216E+00
DAV:   6    -0.397205947230E+03   -0.58284E-03   -0.47146E-03  7768   0.315E-01    0.132E+00
DAV:   7    -0.397206283844E+03   -0.33661E-03   -0.16377E-03  7072   0.289E-01    0.112E+00
DAV:   8    -0.397206038161E+03    0.24568E-03   -0.55404E-04  7128   0.140E-01    0.323E-01
DAV:   9    -0.397206007996E+03    0.30165E-04   -0.18119E-04  6448   0.455E-02    0.127E-01
DAV:  10    -0.397205996994E+03    0.11002E-04   -0.62479E-05  5808   0.244E-02    0.688E-02
DAV:  11    -0.397205997308E+03   -0.31462E-06   -0.15119E-05  3224   0.233E-02
   1 F= -.39720600E+03 E0= -.39720600E+03  d E =-.495525E-20

S140, as DFT relaxed it:
P1; a 6.602, b 11.905, c 12.116, α 82.3, β 74.5, γ 87.0
Nb 0.684 0.163 0.230
Nb 0.012 0.251 0.691
Nb 0.461 0.848 0.977
Nb 0.828 0.706 0.472
Nb 0.173 0.562 0.982
Ag 0.231 0.818 0.632
Ag 0.562 0.030 0.602
Ag 0.167 0.307 0.322
Cl 0.682 0.152 0.739
Cl 0.027 0.249 0.161
Cl 0.108 0.607 0.519
Cl 0.555 0.331 0.324
Cl 0.848 0.840 0.615
Cl 0.278 0.510 0.152
Cl 0.600 0.251 0.065
Cl 0.331 0.339 0.621
Cl 0.530 0.761 0.143
Cl 0.582 0.604 0.622
Cl 0.530 0.657 0.900
Cl 0.171 0.086 0.594
Cl 0.099 0.757 0.053
Cl 0.529 0.833 0.449
Cl 0.082 0.163 0.858
Cl 0.846 0.403 0.779
Cl 0.793 0.898 0.886
Cl 0.838 0.512 0.067
Cl 0.331 0.009 0.047
Cl 0.812 0.002 0.146
Cl 0.800 0.094 0.400
Cl 0.042 0.832 0.333
Cl 0.345 0.903 0.804
Cl 0.087 0.650 0.815
Cl 0.782 0.596 0.339
Cl 0.916 0.330 0.514
Cl 0.313 0.408 0.899
Cl 0.357 0.080 0.311
Nb has 6 Cl at 2.24–2.56 Å; Ag has 4 or 5 Cl at 2.51–2.95 Å.

The relaxation of S140 on the coarser k-mesh, printed by the script:
step   energy/eV  volume/Å³  force/(eV/Å)  pressure/GPa  cycles
   1  -396.76983    898.378        0.3197         1.104      10
   2  -396.77422    916.463        0.3172         0.783      15
   3  -396.84898    911.375        0.1068         0.331      14
   4  -396.85737    909.313        0.0275         0.074      15

VASP's OSZICAR for S140, on the final 4×2×2 k-mesh:
       N       E                     dE             d eps       ncg     rms          rms(c)
DAV:   1    -0.397119870170E+03   -0.39712E+03   -0.11131E+01  6464   0.197E+01    0.365E+01
DAV:   2    -0.396957282504E+03    0.16259E+00   -0.10440E+00  7336   0.776E+00    0.199E+01
DAV:   3    -0.396990765541E+03   -0.33483E-01   -0.44997E-01  7752   0.496E+00    0.785E+00
DAV:   4    -0.396908946739E+03    0.81819E-01   -0.12279E-01  7104   0.250E+00    0.362E+00
DAV:   5    -0.396911347999E+03   -0.24013E-02   -0.29728E-02  7120   0.957E-01    0.232E+00
DAV:   6    -0.396911898960E+03   -0.55096E-03   -0.47546E-03  7584   0.292E-01    0.134E+00
DAV:   7    -0.396912282896E+03   -0.38394E-03   -0.21451E-03  7208   0.297E-01    0.119E+00
DAV:   8    -0.396912004592E+03    0.27830E-03   -0.52722E-04  7240   0.133E-01    0.266E-01
DAV:   9    -0.396911976317E+03    0.28275E-04   -0.28450E-04  6384   0.478E-02    0.104E-01
DAV:  10    -0.396911975571E+03    0.74640E-06   -0.36461E-05  4096   0.223E-02
   1 F= -.39691198E+03 E0= -.39691198E+03  d E =-.607709E-50

NbAgCl6, as DFT relaxed it:
P21/c; a 6.233, b 6.692, c 18.762, α 90.0, β 90.5, γ 90.0
Nb 4e 0.740 0.216 0.388
Ag 4e 0.795 0.803 0.254
Cl 4e 0.075 0.011 0.154
Cl 4e 0.102 0.751 0.003
Cl 4e 0.610 0.180 0.262
Cl 4e 0.057 0.036 0.342
Cl 4e 0.439 0.398 0.412
Cl 4e 0.592 0.909 0.413
Nb has 6 Cl at 2.28–2.50 Å; Ag has 6 Cl at 2.67–2.92 Å.

The relaxation of NbAgCl6 on the coarser k-mesh, printed by the script:
step   energy/eV  volume/Å³  force/(eV/Å)  pressure/GPa  cycles
   1  -359.17144    773.707        0.2883         1.134      10
   2  -359.17598    789.283        0.2814         0.728      16
   3  -359.23416    782.494        0.0187         0.113      14

VASP's OSZICAR for NbAgCl6, on the final 4×4×2 k-mesh:
       N       E                     dE             d eps       ncg     rms          rms(c)
DAV:   1    -0.359458517439E+03   -0.35946E+03   -0.94373E+00  8514   0.123E+01    0.327E+01
DAV:   2    -0.359380287221E+03    0.78230E-01   -0.61243E-01  9744   0.401E+00    0.176E+01
DAV:   3    -0.359421533948E+03   -0.41247E-01   -0.19901E-01 10250   0.268E+00    0.631E+00
DAV:   4    -0.359354259462E+03    0.67274E-01   -0.78742E-02 10360   0.176E+00    0.347E+00
DAV:   5    -0.359357587677E+03   -0.33282E-02   -0.14411E-02  8200   0.450E-01    0.120E+00
DAV:   6    -0.359358535362E+03   -0.94768E-03   -0.44725E-03 10752   0.242E-01    0.648E-01
DAV:   7    -0.359358122895E+03    0.41247E-03   -0.67964E-04  9836   0.135E-01    0.464E-01
DAV:   8    -0.359358104499E+03    0.18396E-04   -0.45527E-04  8488   0.541E-02    0.131E-01
DAV:   9    -0.359358104178E+03    0.32054E-06   -0.51790E-05  6066   0.282E-02
   1 F= -.35935810E+03 E0= -.35935810E+03  d E =-.260929E-30
